# A shear to the peak of the stress for F1-1: KRb4Mg9Au4H27

Its self-consistent runs, the preliminary ones and those for corrections included. Energies and band edges depend on the cutoff and k-points, and different programs and functionals share no zero. A gap that is reported also takes in k-points off these meshes
| Program | Functional | Cutoff (eV) | Cell | Å³/atom | k-points | Energy (eV) | Band edges on its mesh (eV) | Pressure (GPa) | Largest force (eV/Å) |
| --- | --- | --- | --- | --- | --- | --- | --- | --- | --- |
| Our DFT code | r2scan+rvv10 | 500 | Rb4K1Mg9Au4H27 | 14.778 | 10 | −85063.40634 | 3.5755 6.1101 | −0.004 | 0.0050 |
| Our DFT code | r2scan+rvv10 | 500 | Rb4K1Mg9Au4H27 | 14.778 | 36 | −85063.40594 | 3.5840 6.0754 | −0.003 | 0.0054 |
| Our DFT code | r2scan+rvv10 | 500 | Rb4K1Mg9Au4H27 | 14.778 | 14 | −85063.40508 | 3.5719 6.0976 | −0.004 | 0.0011 |
| Our DFT code | r2scan+rvv10 | 500 | Rb4K1Mg9Au4H27 | 14.926 | 14 | −85063.38946 | 3.5031 6.0325 | −0.324 | 0.0014 |
| Our DFT code | r2scan+rvv10 | 500 | Rb4K1Mg9Au4H27 | 14.926 | 14 | −85063.39575 | 3.5016 6.0097 | −0.227 | 0.0004 |
| Our DFT code | r2scan+rvv10 | 500 | Rb4K1Mg9Au4H27 | 14.926 | 14 | −85063.39780 | 3.4911 6.0153 | −0.192 | 0.0010 |
| Our DFT code | r2scan+rvv10 | 500 | Rb4K1Mg9Au4H27 | 14.778 | 14 | −85063.40170 | 3.5691 6.0954 | −0.003 | 0.0012 |
| Our DFT code | r2scan+rvv10 | 500 | Rb4K1Mg9Au4H27 | 14.778 | 14 | −85063.40405 | 3.5717 6.0861 | 0.007 | 0.0014 |
| Our DFT code | r2scan+rvv10 | 500 | Rb4K1Mg9Au4H27 | 14.777 | 14 | −85063.40511 | 3.5718 6.0972 | −0.000 | 0.0007 |
| Our DFT code | r2scan+rvv10 | 500 | Rb4K1Mg9Au4H27 | 14.776 | 14 | −85063.38618 | 3.5704 6.1087 | 0.002 | 0.0019 |
| Our DFT code | r2scan+rvv10 | 500 | Rb4K1Mg9Au4H27 | 14.777 | 14 | −85063.38622 | 3.5702 6.1063 | 0.001 | 0.0012 |
| Our DFT code | r2scan+rvv10 | 500 | Rb4K1Mg9Au4H27 | 14.775 | 14 | −85063.32411 | 3.5960 6.1146 | −0.002 | 0.0007 |
| Our DFT code | r2scan+rvv10 | 500 | Rb4K1Mg9Au4H27 | 14.774 | 14 | −85063.32413 | 3.5974 6.1149 | −0.000 | 0.0010 |
| Our DFT code | r2scan+rvv10 | 500 | Rb4K1Mg9Au4H27 | 14.771 | 14 | −85063.21858 | 3.6441 6.1187 | 0.007 | 0.0004 |
| Our DFT code | r2scan+rvv10 | 500 | Rb4K1Mg9Au4H27 | 14.777 | 14 | −85063.21884 | 3.6415 6.1186 | −0.003 | 0.0007 |
| Our DFT code | r2scan+rvv10 | 500 | Rb4K1Mg9Au4H27 | 14.773 | 14 | −85063.21894 | 3.6435 6.1240 | −0.002 | 0.0011 |
| Our DFT code | r2scan+rvv10 | 500 | Rb4K1Mg9Au4H27 | 14.773 | 14 | −85063.07680 | 3.7083 6.1366 | 0.023 | 0.0017 |
| Our DFT code | r2scan+rvv10 | 500 | Rb4K1Mg9Au4H27 | 14.782 | 14 | −85063.07756 | 3.7055 6.1369 | 0.002 | 0.0013 |
| Our DFT code | r2scan+rvv10 | 500 | Rb4K1Mg9Au4H27 | 14.786 | 14 | −85063.07763 | 3.7018 6.1314 | 0.002 | 0.0013 |
| Our DFT code | r2scan+rvv10 | 500 | Rb4K1Mg9Au4H27 | 14.799 | 14 | −85062.90264 | 3.7813 6.1192 | 0.068 | 0.0008 |
| Our DFT code | r2scan+rvv10 | 500 | Rb4K1Mg9Au4H27 | 14.861 | 14 | −85062.90454 | 3.7445 6.0744 | 0.007 | 0.0007 |
| Our DFT code | r2scan+rvv10 | 500 | Rb4K1Mg9Au4H27 | 14.864 | 14 | −85062.90469 | 3.7437 6.0743 | 0.001 | 0.0014 |
| Our DFT code | r2scan+rvv10 | 500 | Rb4K1Mg9Au4H27 | 14.941 | 14 | −85062.80670 | 3.7282 6.1260 | 0.094 | 0.0019 |
| Our DFT code | r2scan+rvv10 | 500 | Rb4K1Mg9Au4H27 | 14.992 | 14 | −85062.82338 | 3.6935 6.1186 | −0.035 | 0.0019 |
| Our DFT code | r2scan+rvv10 | 500 | Rb4K1Mg9Au4H27 | 14.980 | 14 | −85062.82416 | 3.6961 6.1256 | −0.007 | 0.0022 |
| Our DFT code | r2scan+rvv10 | 500 | Rb4K1Mg9Au4H27 | 14.982 | 14 | −85062.82408 | 3.6930 6.1236 | −0.001 | 0.0010 |
| Our DFT code | r2scan+rvv10 | 500 | Rb4K1Mg9Au4H27 | 14.825 | 14 | −85062.99453 | 3.7188 6.1027 | −0.007 | 0.0012 |
| Our DFT code | r2scan+rvv10 | 500 | Rb4K1Mg9Au4H27 | 14.819 | 14 | −85062.99452 | 3.7223 6.1068 | −0.000 | 0.0004 |
| Our DFT code | r2scan+rvv10 | 500 | Rb4K1Mg9Au4H27 | 14.903 | 14 | −85062.81165 | 3.7922 6.0583 | 0.019 | 0.0009 |
| Our DFT code | r2scan+rvv10 | 500 | Rb4K1Mg9Au4H27 | 14.914 | 14 | −85062.81239 | 3.7942 6.0608 | −0.003 | 0.0012 |
| Our DFT code | r2scan+rvv10 | 500 | Rb4K1Mg9Au4H27 | 14.914 | 14 | −85062.81237 | 3.7972 6.0628 | −0.004 | 0.0005 |
| Our DFT code | r2scan+rvv10 | 500 | Rb4K1Mg9Au4H27 | 14.841 | 14 | −85062.95029 | 3.7312 6.0903 | −0.001 | 0.0011 |
